# The study of a defect in HSE06 for F1-1: Ba3Sr2PbSe6O18

Its self-consistent runs, the preliminary ones and those for corrections included. Energies and band edges depend on the cutoff and k-points, and different programs and functionals share no zero. A gap that is reported also takes in k-points off these meshes
| Program | Functional | Cutoff (eV) | Cell | Å³/atom | k-points | Energy (eV) | Band edges on its mesh (eV) | Pressure (GPa) | Largest force (eV/Å) |
| --- | --- | --- | --- | --- | --- | --- | --- | --- | --- |
| Our DFT code | r2scan+rvv10 | 500 | Ba6Sr4Pb2Se12O36 | 16.170 | 7 | −160025.18379 | 6.5821 10.7191 | −0.386 | 0.1534 |
| Our DFT code | r2scan+rvv10 | 500 | Ba6Sr4Pb2Se12O36 | 16.125 | 7 | −160025.19059 | 6.6210 10.7698 | 0.000 | 0.0001 |
| Our DFT code | r2scan+rvv10 | 500 | Ba6Sr4Pb2Se12O36 | 16.125 | 26 | −160025.19065 | 6.6228 10.7803 | −0.000 | 0.0002 |
| Our DFT code | r2scan (the frozen core as stored) | 500 | Ba6Sr4Pb2Se12O36 | 16.125 | 7 | −160075.88977 | 6.6359 10.8148 | 1.080 | 0.0778 |
| Our DFT code | r2scan (the frozen core as stored) | 500 | Ba6Sr4Pb2Se12O36 | 16.125 | 26 | −160075.88983 | 6.6377 10.8238 | 1.080 | 0.0778 |
| Our DFT code | r2scan (the frozen core as stored) | 500 | Ba6Sr4Pb2Se12O36 | 16.125 | 26 | −160075.88983 | 6.6377 10.8238 |  |  |
| Our DFT code | hse06 (the frozen core as stored) | 500 | Ba6Sr4Pb2Se12O36 | 16.125 | 4 | −159813.73583 | 6.0857 11.2171 |  |  |
| Our DFT code | r2scan (the frozen core as stored) | 500 | Ba6Sr4Pb2Se12O36 | 16.125 | 14 | −160075.88986 | 6.6377 10.8349 | 1.080 | 0.0778 |
| VASP | r2scan | 420 | Ba6Sr4Pb2Se12O36 | 16.125 | 14 | −832.66418 |  | 0.251 | 0.2574 |
| VASP | r2scan+rvv10 | 420 | Ba6Sr4Pb2Se12O36 | 16.125 | 14 | −821.49163 |  | −0.702 | 0.3339 |
| Our DFT code | r2scan | 500 | Ba6Sr4Pb2Se12O36 | 16.125 | 7 | −160075.85657 | 6.6377 10.8163 | 1.108 | 0.0676 |
| Our DFT code | r2scan | 500 | Ba6Sr4Pb2Se12O36 | 16.125 | 26 | −160075.85663 | 6.6395 10.8255 | 1.108 | 0.0676 |
| Our DFT code | r2scan | 500 | Ba6Sr4Pb2Se12O36 | 16.125 | 7 | −160075.85657 | 6.6377 10.8163 |  |  |

Its other runs
| Program | Run | Functional | Cutoff or basis | Atoms | k-mesh | Charge | Energy (eV) | Levels round the gap (eV) |
| --- | --- | --- | --- | --- | --- | --- | --- | --- |
| VASP | supercell | pbesol | 300 eV | 120 | one point |  | −735.61815 | 1.917 1.965 5.553 5.625 |
| VASP | supercell | pbesol | 300 eV | 121 | one point | -2 | −732.65113 | 2.709 3.157 5.568 5.630 |
| VASP | supercell | pbesol | 300 eV | 121 | one point | -2 | −732.33548 | 3.042 3.262 5.563 5.644 |
| VASP | supercell | pbesol | 300 eV | 121 | one point |  | −739.60277 | 2.118 2.259 5.447 5.600 |
| VASP | supercell | pbesol | 300 eV | 121 | one point |  | −739.52255 | 2.010 2.213 5.375 5.604 |
| VASP | supercell | pbesol | 300 eV | 121 | one point |  | −739.70041 | 2.147 2.262 5.409 5.652 |
| VASP | supercell | pbesol | 300 eV | 121 | one point |  | −739.40938 | 2.157 2.324 5.551 5.588 |
| VASP | supercell | pbesol | 300 eV | 121 | one point |  | −739.68440 | 2.129 2.281 5.429 5.631 |
| VASP | supercell | pbesol | 300 eV | 121 | one point | +2 | −744.09514 | 2.073 2.193 2.749 5.292 |
| VASP | supercell | pbesol | 300 eV | 121 | one point | +2 | −743.93147 | 1.993 2.038 2.469 4.701 |
| VASP | supercell | pbesol | 300 eV | 121 | one point | +2 | −743.75848 | 1.997 2.014 2.120 5.001 |
| VASP | supercell | pbesol | 300 eV | 121 | one point | +2 | −743.84338 | 2.022 2.055 3.210 4.501 |
| VASP | supercell | pbesol | 300 eV | 121 | one point | +2 | −743.82522 | 1.979 2.007 2.054 5.226 |
| VASP | supercell | pbesol | 300 eV | 121 | one point | +2 | −743.92494 | 1.994 2.023 4.928 5.615; 2.019 2.030 2.116 2.247 |
| VASP | supercell | pbesol | 300 eV | 121 | one point | +4 | −748.68935 | 2.145 2.283 2.817 2.876 |
| VASP | supercell | pbesol | 300 eV | 121 | one point | +4 | −748.29181 | 2.055 2.111 2.199 2.834 |
| VASP | supercell | pbesol | 300 eV | 121 | one point | +4 | −748.41960 | 2.343 2.515 2.813 2.878 |
| VASP | supercell | pbesol | 300 eV | 121 | one point | +4 | −748.63393 | 2.183 2.293 2.845 2.899 |
| VASP | supercell | pbesol | 300 eV | 121 | one point | -1 | −735.89171 | 2.013 2.163 5.572 5.646; 2.205 2.281 3.572 5.577 |
| VASP | supercell | pbesol | 300 eV | 121 | one point | -1 | −735.74668 | 2.399 2.534 5.632 5.697; 2.532 2.699 3.960 5.632 |
| VASP | supercell | pbesol | 300 eV | 121 | one point | +1 | −741.89004 | 1.963 2.035 5.016 5.654; 1.977 2.052 2.178 5.085 |
| VASP | supercell | pbesol | 300 eV | 121 | one point | +1 | −741.78877 | 1.994 2.031 5.234 5.592; 2.010 2.029 2.189 5.279 |
| VASP | supercell | pbesol | 300 eV | 121 | one point | +3 | −746.25704 | 2.037 2.076 2.784 5.204; 2.071 2.119 2.187 2.788 |
| VASP | supercell | pbesol | 300 eV | 121 | one point | +3 | −746.21933 | 2.164 2.262 2.798 5.361; 2.158 2.299 2.356 2.801 |
| VASP | supercell | r2scan+rvv10 | 420 eV | 120 | one point |  | −1643.03583 | 1.610 1.688 5.840 5.925 |
| VASP | supercell | r2scan+rvv10 | 420 eV | 121 | one point | -2 | −1640.73936 | 2.538 2.984 5.853 5.920 |
| VASP | supercell | r2scan+rvv10 | 420 eV | 121 | one point |  | −1647.47664 | 1.843 1.948 5.751 5.909 |
| VASP | supercell | r2scan+rvv10 | 420 eV | 121 | one point | +2 | −1651.36671 | 1.816 1.933 2.562 5.627 |
| VASP | supercell | r2scan+rvv10 | 420 eV | 121 | one point | +4 | −1655.39123 | 1.902 2.008 2.840 2.891 |
| VASP | supercell | r2scan+rvv10 | 420 eV | 121 | one point | -1 | −1644.15220 | 1.721 1.792 5.857 5.942; 1.874 1.959 4.317 5.860 |
| VASP | supercell | r2scan+rvv10 | 420 eV | 121 | one point | +1 | −1649.60880 | 1.681 1.759 5.000 5.892; 1.694 1.774 2.531 5.071 |
| VASP | supercell | r2scan+rvv10 | 420 eV | 121 | one point | +3 | −1653.21068 | 1.900 2.018 2.669 5.651; 1.905 2.052 2.137 2.673 |
